# Thermal conductivity of the lattice: RbMg2Tl4HgI10, polymorph S253

The DFT runs are in VASP (r²SCAN+rVV10).

The nominal charges in RbMg2Tl4HgI10 are Rb +1, Mg +2, Tl +1, Hg +1 and I -1.

Thermal conductivity of the lattice of polymorph S253, from three-phonon and isotope scattering in the learned potential (phono3py, relaxation times, with the terms between branches)
| T (K) | Mean over directions (W/(m K)) | Share from coherence between branches |
| --- | --- | --- |
| 100 | 0.161 | 66% |
| 200 | 0.141 | 80% |
| 300 | 0.133 | 86% |
| 600 | 0.120 | 92% |
| 900 | 0.114 | 94% |

At 300 K, in W/(m K)
| Mean | Error bar | Along a | Along b | Along c | Mean with 30 nm grains |
| --- | --- | --- | --- | --- | --- |
| 0.133 | ±0.009 | 0.134 | 0.132 | 0.132 | 0.131 |

Sources of the error bar of S253, added in quadrature
| Source | Arithmetic | Change (W/(m K)) |
| --- | --- | --- |
| Mesh, carried on to an endless one | (0.133 − 0.129)/(∛(144/48) − 1) | 0.009 |
| Range of the constants | 0.130 − 0.129 | 0.001 |
| The potential against DFT, in the particle part | 0.019 × (0.98²/0.97^3.5 − 1) | 0.001 |
| The potential against DFT, in the coherence | 0.114 × (1/√0.97 − 1) | 0.002 |

Diffusivity κ/C and effusivity √(κC) of S253, from the mean conductivity and the harmonic heat capacity
| T (K) | κ (W/(m K)) | C (MJ/(m³ K)) | Diffusivity (mm²/s) | Effusivity (W √s/(m² K)) |
| --- | --- | --- | --- | --- |
| 100 | 0.161 | 0.939 | 0.171 | 390 |
| 300 | 0.133 | 1.05 | 0.126 | 370 |
| 600 | 0.120 | 1.07 | 0.113 | 360 |

The modes of S253 at 300 K, with medians weighted by the heat carried as particles
| Median frequency (THz) | Speed (km/s) | Lifetime (ps) | Mean free path (nm) |
| --- | --- | --- | --- |
| 0.3 | 0.91 | 2.7 | 2.8 |

Anharmonicity of S253
| T (K) | Width ÷ frequency, capped at 100%, mean by heat capacity | Heat capacity in overdamped modes | Anharmonic share of the rms force |
| --- | --- | --- | --- |
| 100 | 7.3% | 0.0% | 29% |
| 300 | 20.5% | 0.1% | 51% |
| 600 | 40.1% | 1.5% | 65% |

The potential's forces over r²SCAN+rVV10's, in a shaken cell of S253
| Part | Ratio | Rms miss |
| --- | --- | --- |
| Harmonic | 0.97 | 4% |
| Anharmonic | 0.98 | 3% |

Limits and warnings
The bar is the mean's alone, and covers the mesh and the range of the third-order constants, and the potential's difference from DFT. It doesn't cover the harmonic supercell's size, four-phonon scattering, the shift of frequencies with temperature or defects, which may matter more.
The formula for the coherence counts beating within one layer, chain or molecular unit as flow, even where no force joins that unit to the next. So it can overstate the conductivity across weak bonds, and with it the mean, which the bar doesn't cover.
In S253 the modes' widths at 300 K average 21% of their frequencies, counting none as over 100%, and modes wider than their frequency hold 0.1% of the heat capacity. The theory takes the widths to be small, so the value is far rougher than its bar.
With the force constants interpolated between the supercell's own wave vectors, S253 has imaginary modes down to 0.05i THz, which are left out of any sum that meets them. They may be artefacts of that interpolation.
In S253 51% of the rms force at 300 K isn't harmonic, so its values at that temperature and above are rough.
For Hg in S253 44% of the rms force isn't harmonic at 100 K, so that element's motion is rough from there.
No separate long-range electric term is added to the phonons, so the splitting of longitudinal from transverse optical modes is missing at Γ and rough near it.
The values are for a perfect crystal, and assume that the phase survives at each temperature.

Wall time and hardware
The test of anharmonicity, the third-order constants and phono3py's three runs, in the learned potential, for S253 (36 atoms in the cell): 505 s on one H100 and 20 CPU cores, both shared with up to five other calculations.
Three self-consistent points with forces in r²SCAN+rVV10 (VASP, without symmetry), for S253 (36 atoms in the cell): 91 min on 60 CPU cores.






Further known sources of error: the Lorentzian lines, which overstate the terms between branches.